# Valence photoemission: ThMn3Re2, polymorph F1 (part 1 of 2)

ThMn3Re2 is treated as an alloy, with no charges.

An X-ray ejects a valence electron from close to a nucleus, where its orbital is much as in the free atom. So the spectrum is the density of filled states, with each element's s, p, d and f parts weighted by that atomic shell's cross-section: I(E) = Σ (σ/s) × D(E), with s the share that is explained below. The weights fall at different rates as the photons harden, so two photon energies tell the orbitals apart.

The states are from r²SCAN, at a cutoff of 500 eV, on the structure that r²SCAN+rVV10 relaxed, and are repeated in LAK, a meta-GGA of another design, for an error bar. Their energies are Kohn–Sham levels, which put localised bands at too small a binding energy. Spin–orbit splitting, satellites, lifetimes and the angle of emission are left out. Spectra are broadened to 0.6 eV at half height.

A cross-section is for a whole electron, while D(E) counts only the part of each state that lies inside the atoms' spheres. So each cross-section is divided by the share of the free atom's orbital that lies inside the same sphere. That is rough where the share is small, as for a cation's empty outer shells.

Nothing bound by more than 34 eV is shown, nor these shells, which lie near that limit or are frozen in the core: Th 6s.

Ordering of polymorph F1: F1-1, C2/m, 36 atoms, standing for orderings with 100% of the polymorph's weight at 300 K.

Spins in F1-1 are collinear and opposed, the lowest order found in this cell; in Mn2Re are collinear and opposed, as relaxed, which need not be the lowest order. The atoms of F1-1 stay where they were relaxed in another spin order, and ± leaves out relaxing them again. The cell's net moment isn't always the relaxation's in these runs: Mn2Re ended with 2.5 μB in r²SCAN and 3.7 μB in LAK, where its relaxation had 2.4. Where the two functionals' differ, the difference between their peaks includes that change of spin state. No phase here has a Hubbard U.

They made up the lowest mixture of competing phases at 0 K in the learned potential of the structure search. DFT may favour another mixture, so a sample that split could hold other phases, with other spectra.

The cross-sections are calculated for free atoms in their ground configurations, in the Hartree–Fock–Slater model, without relativity. For each electron of a shell l they are σ = (4π²αω/3)[l R(l − 1)² + (l + 1) R(l + 1)²]/(2l + 1), with R the radial dipole integral to the continuum. Each orbital is given the cross-section of the element's outermost shell of that kind. Where the filled s or p shell beneath is in the valence too, states within 6 eV of that deep band's peak are given the deep shell's cross-section instead. A d or f part with no such shell in the valence is mostly the neighbours' tails, and gets no weight.

| Shell | Level in the free atom (eV) | Barns per electron at 1.5 keV | Barns per electron at 6 keV | Radius set for the sphere (Å) | Share inside it |
| --- | --- | --- | --- | --- | --- |
| Mn 4s | -7.2 | 308 | 14.9 | 1.39 | 0.402 |
| Mn 4p | -3.6 | 81 | 1.36 | 1.39 | 0.135 |
| Mn 3d | -12.1 | 278 | 1.03 | 1.39 | 0.973 |
| Re 6s | -6.9 | 288 | 22.1 | 1.45 | 0.339 |
| Re 6p | -3.5 | 118 | 7.99 | 1.45 | 0.102 |
| Re 5d | -10.7 | 1830 | 59.4 | 1.45 | 0.909 |
| Th 7s | -5.0 | 176 | 13.6 | 1.45 | 0.0904 |
| Th 7p | -2.9 | 80.9 | 6.14 | 1.45 | 0.0312 |
| Th 6p | -26.8 | 1330 | 101 | 1.45 | 0.913 |
| Th 6d | -7.0 | 811 | 38.4 | 1.45 | 0.605 |
| Th 5f | -16.8 | 3710 | 44.3 | 1.45 | 0.982 |

## ThMn3Re2, polymorph F1, ordering F1-1

In r²SCAN, on a 8×5×3 mesh, the Fermi level is at 10.1904 eV. The settings and the last cycles are below, and then, as a sample of VASP's projections, those of the highest filled band of spin up at the first k-point. The atoms are 18 Mn, 12 Re, 6 Th, in that order.

```
ENCUT = 500
ISMEAR = 0
SIGMA = 0.1
ISPIN = 2
METAGGA = R2SCAN
LORBIT = 1
RWIGS = 1.39 1.45 1.45

       N       E                     dE             d eps       ncg     rms          rms(c)
DAV:  32    -0.138325734573E+04   -0.84032E-04   -0.78535E-04 90825   0.161E-01    0.766E-02
DAV:  33    -0.138325735309E+04   -0.73602E-05   -0.20578E-04 61275   0.121E-01
   1 F= -.13832574E+04 E0= -.13831776E+04  d E =-.159471E+00  mag=    -0.0961

band   262 # energy   10.17458635 # occ.  0.58853125
ion      s     py     pz     px    dxy    dyz    dz2    dxz  x2-y2  fy3x2   fxyz   fyz2    fz3   fxz2   fzx2    fx3    tot
    1  0.005  0.000  0.001  0.000  0.000  0.000  0.002  0.000  0.003  0.000  0.000  0.000  0.000  0.000  0.000  0.000  0.011
    2  0.005  0.000  0.001  0.000  0.000  0.000  0.002  0.000  0.003  0.000  0.000  0.000  0.000  0.000  0.000  0.000  0.011
    3  0.000  0.009  0.001  0.000  0.003  0.007  0.012  0.000  0.004  0.000  0.000  0.000  0.000  0.000  0.000  0.000  0.037
    4  0.002  0.000  0.006  0.003  0.000  0.000  0.007  0.004  0.016  0.000  0.000  0.000  0.000  0.000  0.000  0.000  0.038
    5  0.000  0.000  0.000  0.000  0.000  0.000  0.002  0.002  0.033  0.000  0.000  0.000  0.000  0.000  0.000  0.000  0.037
    6  0.000  0.009  0.001  0.000  0.003  0.007  0.012  0.000  0.004  0.000  0.000  0.000  0.000  0.000  0.000  0.000  0.037
    7  0.004  0.000  0.000  0.000  0.000  0.000  0.004  0.019  0.032  0.000  0.000  0.000  0.000  0.000  0.000  0.000  0.061
    8  0.000  0.003  0.000  0.001  0.000  0.001  0.000  0.001  0.001  0.000  0.000  0.000  0.000  0.000  0.000  0.000  0.008
    9  0.000  0.000  0.001  0.000  0.000  0.000  0.001  0.007  0.002  0.000  0.000  0.000  0.000  0.000  0.001  0.000  0.013
   10  0.000  0.003  0.000  0.001  0.000  0.001  0.000  0.001  0.001  0.000  0.000  0.000  0.000  0.000  0.000  0.000  0.008
   11  0.000  0.003  0.000  0.001  0.000  0.001  0.000  0.001  0.001  0.000  0.000  0.000  0.000  0.000  0.000  0.000  0.008
   12  0.000  0.000  0.001  0.000  0.000  0.000  0.001  0.007  0.002  0.000  0.000  0.000  0.000  0.000  0.001  0.000  0.013
   13  0.001  0.000  0.000  0.000  0.000  0.000  0.008  0.007  0.010  0.000  0.000  0.000  0.000  0.000  0.000  0.000  0.026
   14  0.000  0.003  0.000  0.001  0.000  0.001  0.000  0.001  0.001  0.000  0.000  0.000  0.000  0.000  0.000  0.000  0.008
   15  0.004  0.000  0.000  0.000  0.000  0.000  0.004  0.019  0.032  0.000  0.000  0.000  0.000  0.000  0.000  0.000  0.061
   16  0.000  0.009  0.001  0.000  0.003  0.007  0.012  0.000  0.004  0.000  0.000  0.000  0.000  0.000  0.000  0.000  0.037
   17  0.002  0.000  0.006  0.003  0.000  0.000  0.007  0.004  0.016  0.000  0.000  0.000  0.000  0.000  0.000  0.000  0.038
   18  0.000  0.009  0.001  0.000  0.003  0.007  0.012  0.000  0.004  0.000  0.000  0.000  0.000  0.000  0.000  0.000  0.037
   19  0.001  0.000  0.001  0.000  0.000  0.000  0.000  0.010  0.002  0.000  0.000  0.000  0.000  0.000  0.000  0.000  0.014
   20  0.001  0.000  0.001  0.001  0.000  0.000  0.013  0.005  0.001  0.000  0.000  0.000  0.000  0.000  0.000  0.000  0.023
   21  0.002  0.000  0.001  0.007  0.000  0.000  0.006  0.002  0.000  0.000  0.000  0.000  0.000  0.000  0.000  0.000  0.019
   22  0.001  0.000  0.003  0.004  0.000  0.000  0.024  0.000  0.003  0.000  0.000  0.000  0.000  0.000  0.000  0.000  0.036
   23  0.001  0.000  0.001  0.001  0.000  0.000  0.013  0.005  0.001  0.000  0.000  0.000  0.000  0.000  0.000  0.000  0.023
   24  0.000  0.000  0.001  0.000  0.000  0.000  0.000  0.000  0.006  0.000  0.000  0.000  0.000  0.000  0.000  0.001  0.009
   25  0.001  0.000  0.003  0.004  0.000  0.000  0.024  0.000  0.003  0.000  0.000  0.000  0.000  0.000  0.000  0.000  0.036
   26  0.000  0.000  0.001  0.000  0.000  0.000  0.000  0.000  0.006  0.000  0.000  0.000  0.000  0.000  0.000  0.001  0.009
   27  0.001  0.000  0.000  0.000  0.000  0.000  0.002  0.003  0.012  0.000  0.000  0.000  0.000  0.000  0.000  0.000  0.018
   28  0.002  0.000  0.001  0.007  0.000  0.000  0.006  0.002  0.000  0.000  0.000  0.000  0.000  0.000  0.000  0.000  0.019
   29  0.001  0.000  0.000  0.000  0.000  0.000  0.002  0.003  0.012  0.000  0.000  0.000  0.000  0.000  0.000  0.000  0.018
   30  0.001  0.000  0.001  0.000  0.000  0.000  0.000  0.010  0.002  0.000  0.000  0.000  0.000  0.000  0.000  0.000  0.014
   31  0.000  0.000  0.001  0.001  0.000  0.000  0.001  0.001  0.001  0.000  0.000  0.000  0.003  0.005  0.001  0.001  0.015
   32  0.001  0.000  0.002  0.001  0.000  0.000  0.000  0.000  0.002  0.000  0.000  0.000  0.000  0.001  0.000  0.003  0.010
   33  0.001  0.000  0.002  0.001  0.000  0.000  0.000  0.000  0.002  0.000  0.000  0.000  0.000  0.001  0.000  0.003  0.010
   34  0.000  0.000  0.004  0.001  0.000  0.000  0.004  0.003  0.001  0.000  0.000  0.000  0.001  0.000  0.001  0.001  0.017
   35  0.000  0.000  0.001  0.001  0.000  0.000  0.001  0.001  0.001  0.000  0.000  0.000  0.003  0.005  0.001  0.001  0.015
   36  0.000  0.000  0.004  0.001  0.000  0.000  0.004  0.003  0.001  0.000  0.000  0.000  0.001  0.000  0.001  0.001  0.017
tot    0.041  0.046  0.049  0.037  0.013  0.031  0.190  0.124  0.229  0.000  0.000  0.001  0.010  0.015  0.008  0.012  0.807
```

The run in LAK gave nothing, since it stopped with an error.

The filled states of r²SCAN, per eV and atom, summed from VASP's projections with a Gaussian of standard deviation 0.15 eV, and the two spectra in barns per eV and atom, are below. Rows with next to no filled states are left out.

| Binding energy (eV) | Mn s | Mn p | Mn d | Mn f | Re s | Re p | Re d | Re f | Th s | Th p | Th d | Th f | At 1.5 keV | At 6 keV |
| --- | --- | --- | --- | --- | --- | --- | --- | --- | --- | --- | --- | --- | --- | --- |
| -0.4 | 0.000 | 0.000 | 0.003 | 0.000 | 0.000 | 0.000 | 0.002 | 0.000 | 0.000 | 0.000 | 0.000 | 0.000 | 47.7 | 1.42 |
| -0.2 | 0.001 | 0.004 | 0.041 | 0.001 | 0.000 | 0.003 | 0.023 | 0.000 | 0.000 | 0.001 | 0.005 | 0.003 | 163 | 4.88 |
| 0.0 | 0.003 | 0.016 | 0.174 | 0.003 | 0.002 | 0.012 | 0.099 | 0.002 | 0.001 | 0.004 | 0.019 | 0.012 | 365 | 10.9 |
| 0.2 | 0.005 | 0.030 | 0.311 | 0.005 | 0.003 | 0.022 | 0.180 | 0.003 | 0.001 | 0.008 | 0.032 | 0.019 | 580 | 17.4 |
| 0.4 | 0.006 | 0.040 | 0.390 | 0.006 | 0.004 | 0.026 | 0.226 | 0.004 | 0.002 | 0.009 | 0.035 | 0.019 | 732 | 21.9 |
| 0.6 | 0.007 | 0.046 | 0.438 | 0.007 | 0.005 | 0.027 | 0.247 | 0.004 | 0.002 | 0.009 | 0.033 | 0.017 | 819 | 24.4 |
| 0.8 | 0.008 | 0.053 | 0.488 | 0.007 | 0.005 | 0.028 | 0.262 | 0.004 | 0.002 | 0.009 | 0.034 | 0.018 | 873 | 25.9 |
| 1.0 | 0.009 | 0.057 | 0.533 | 0.007 | 0.006 | 0.029 | 0.277 | 0.004 | 0.002 | 0.009 | 0.036 | 0.018 | 903 | 26.7 |
| 1.2 | 0.010 | 0.055 | 0.504 | 0.006 | 0.006 | 0.027 | 0.273 | 0.004 | 0.002 | 0.009 | 0.034 | 0.017 | 907 | 26.9 |
| 1.4 | 0.010 | 0.053 | 0.446 | 0.006 | 0.006 | 0.025 | 0.272 | 0.003 | 0.002 | 0.009 | 0.034 | 0.016 | 915 | 27.5 |
| 1.6 | 0.011 | 0.057 | 0.430 | 0.006 | 0.006 | 0.027 | 0.297 | 0.003 | 0.002 | 0.009 | 0.036 | 0.017 | 955 | 29.1 |
| 1.8 | 0.012 | 0.067 | 0.467 | 0.007 | 0.008 | 0.033 | 0.331 | 0.004 | 0.003 | 0.010 | 0.040 | 0.017 | 1000 | 30.8 |
| 2.0 | 0.014 | 0.071 | 0.463 | 0.006 | 0.008 | 0.037 | 0.327 | 0.004 | 0.003 | 0.009 | 0.040 | 0.015 | 1020 | 31.5 |
| 2.2 | 0.016 | 0.074 | 0.443 | 0.006 | 0.009 | 0.039 | 0.317 | 0.004 | 0.003 | 0.008 | 0.039 | 0.012 | 998 | 31.1 |
| 2.4 | 0.017 | 0.075 | 0.446 | 0.006 | 0.009 | 0.039 | 0.308 | 0.003 | 0.004 | 0.007 | 0.036 | 0.010 | 981 | 30.5 |
| 2.6 | 0.018 | 0.075 | 0.494 | 0.006 | 0.010 | 0.038 | 0.310 | 0.003 | 0.004 | 0.006 | 0.034 | 0.008 | 980 | 30.1 |
| 2.8 | 0.019 | 0.073 | 0.559 | 0.007 | 0.011 | 0.034 | 0.312 | 0.004 | 0.004 | 0.005 | 0.031 | 0.007 | 996 | 30.1 |
| 3.0 | 0.018 | 0.070 | 0.629 | 0.008 | 0.013 | 0.032 | 0.324 | 0.004 | 0.004 | 0.005 | 0.026 | 0.006 | 1040 | 30.9 |
| 3.2 | 0.017 | 0.068 | 0.748 | 0.009 | 0.014 | 0.031 | 0.364 | 0.004 | 0.004 | 0.005 | 0.025 | 0.006 | 1110 | 32.3 |
| 3.4 | 0.017 | 0.066 | 0.866 | 0.010 | 0.014 | 0.030 | 0.394 | 0.004 | 0.004 | 0.005 | 0.026 | 0.006 | 1150 | 33.2 |
| 3.6 | 0.016 | 0.060 | 0.843 | 0.009 | 0.015 | 0.028 | 0.376 | 0.003 | 0.004 | 0.005 | 0.025 | 0.005 | 1110 | 32.1 |
| 3.8 | 0.018 | 0.050 | 0.708 | 0.008 | 0.018 | 0.026 | 0.328 | 0.003 | 0.004 | 0.005 | 0.022 | 0.004 | 987 | 29 |
| 4.0 | 0.022 | 0.040 | 0.530 | 0.005 | 0.020 | 0.022 | 0.261 | 0.002 | 0.006 | 0.005 | 0.019 | 0.003 | 809 | 24.5 |
| 4.2 | 0.028 | 0.032 | 0.366 | 0.003 | 0.020 | 0.016 | 0.183 | 0.001 | 0.006 | 0.004 | 0.014 | 0.002 | 623 | 19.5 |
| 4.4 | 0.032 | 0.024 | 0.239 | 0.001 | 0.017 | 0.011 | 0.124 | 0.001 | 0.004 | 0.003 | 0.009 | 0.001 | 490 | 15.9 |
| 4.6 | 0.042 | 0.025 | 0.207 | 0.001 | 0.021 | 0.011 | 0.119 | 0.001 | 0.003 | 0.003 | 0.008 | 0.001 | 456 | 15.2 |
| 4.8 | 0.060 | 0.032 | 0.246 | 0.001 | 0.029 | 0.013 | 0.151 | 0.001 | 0.002 | 0.003 | 0.009 | 0.001 | 496 | 16.8 |
| 5.0 | 0.077 | 0.037 | 0.254 | 0.001 | 0.039 | 0.013 | 0.170 | 0.001 | 0.001 | 0.003 | 0.009 | 0.001 | 545 | 18.8 |
| 5.2 | 0.085 | 0.040 | 0.252 | 0.001 | 0.050 | 0.012 | 0.171 | 0.001 | 0.002 | 0.003 | 0.008 | 0.001 | 557 | 19.5 |
| 5.4 | 0.087 | 0.040 | 0.240 | 0.001 | 0.055 | 0.012 | 0.151 | 0.000 | 0.001 | 0.002 | 0.005 | 0.001 | 524 | 18.7 |
| 5.6 | 0.087 | 0.036 | 0.191 | 0.001 | 0.052 | 0.012 | 0.131 | 0.000 | 0.001 | 0.002 | 0.003 | 0.000 | 448 | 16.4 |
| 5.8 | 0.078 | 0.031 | 0.117 | 0.000 | 0.043 | 0.011 | 0.089 | 0.000 | 0.001 | 0.001 | 0.002 | 0.000 | 339 | 12.9 |
| 6.0 | 0.058 | 0.023 | 0.048 | 0.000 | 0.033 | 0.008 | 0.039 | 0.000 | 0.000 | 0.001 | 0.001 | 0.000 | 225 | 9.15 |
| 6.2 | 0.038 | 0.017 | 0.020 | 0.000 | 0.029 | 0.006 | 0.018 | 0.000 | 0.001 | 0.001 | 0.001 | 0.000 | 148 | 6.61 |
| 6.4 | 0.037 | 0.018 | 0.014 | 0.000 | 0.036 | 0.006 | 0.013 | 0.000 | 0.001 | 0.001 | 0.001 | 0.000 | 113 | 5.46 |
| 6.6 | 0.035 | 0.015 | 0.009 | 0.000 | 0.032 | 0.005 | 0.009 | 0.000 | 0.001 | 0.001 | 0.001 | 0.000 | 94.9 | 4.82 |
| 6.8 | 0.029 | 0.012 | 0.006 | 0.000 | 0.027 | 0.004 | 0.007 | 0.000 | 0.001 | 0.001 | 0.000 | 0.000 | 81.3 | 4.24 |
| 7.0 | 0.031 | 0.011 | 0.004 | 0.000 | 0.026 | 0.004 | 0.005 | 0.000 | 0.000 | 0.001 | 0.000 | 0.000 | 71.9 | 3.84 |
| 7.2 | 0.031 | 0.010 | 0.003 | 0.000 | 0.024 | 0.003 | 0.004 | 0.000 | 0.000 | 0.001 | 0.000 | 0.000 | 64.9 | 3.52 |
| 7.4 | 0.031 | 0.008 | 0.002 | 0.000 | 0.022 | 0.003 | 0.003 | 0.000 | 0.000 | 0.001 | 0.000 | 0.000 | 57.2 | 3.15 |
| 7.6 | 0.025 | 0.005 | 0.002 | 0.000 | 0.017 | 0.002 | 0.002 | 0.000 | 0.000 | 0.001 | 0.000 | 0.000 | 48.9 | 2.73 |
| 7.8 | 0.025 | 0.005 | 0.001 | 0.000 | 0.017 | 0.002 | 0.001 | 0.000 | 0.000 | 0.000 | 0.000 | 0.000 | 42 | 2.37 |
| 8.0 | 0.022 | 0.004 | 0.001 | 0.000 | 0.014 | 0.002 | 0.001 | 0.000 | 0.000 | 0.000 | 0.000 | 0.000 | 35.5 | 2.02 |
| 8.2 | 0.018 | 0.003 | 0.000 | 0.000 | 0.012 | 0.001 | 0.001 | 0.000 | 0.000 | 0.000 | 0.000 | 0.000 | 28.9 | 1.65 |
| 8.4 | 0.012 | 0.002 | 0.000 | 0.000 | 0.008 | 0.001 | 0.000 | 0.000 | 0.000 | 0.000 | 0.000 | 0.000 | 23.8 | 1.37 |
| 8.6 | 0.015 | 0.002 | 0.000 | 0.000 | 0.010 | 0.001 | 0.000 | 0.000 | 0.000 | 0.000 | 0.000 | 0.000 | 22 | 1.28 |
| 8.8 | 0.016 | 0.001 | 0.000 | 0.000 | 0.010 | 0.001 | 0.000 | 0.000 | 0.000 | 0.000 | 0.000 | 0.000 | 21.1 | 1.24 |
| 9.0 | 0.013 | 0.001 | 0.000 | 0.000 | 0.008 | 0.000 | 0.000 | 0.000 | 0.000 | 0.000 | 0.000 | 0.000 | 18.3 | 1.08 |
| 9.2 | 0.011 | 0.001 | 0.000 | 0.000 | 0.007 | 0.000 | 0.000 | 0.000 | 0.000 | 0.000 | 0.000 | 0.000 | 13.2 | 0.785 |
| 9.4 | 0.004 | 0.000 | 0.000 | 0.000 | 0.002 | 0.000 | 0.000 | 0.000 | 0.000 | 0.000 | 0.000 | 0.000 | 7 | 0.416 |
| 9.6 | 0.000 | 0.000 | 0.000 | 0.000 | 0.000 | 0.000 | 0.000 | 0.000 | 0.000 | 0.000 | 0.000 | 0.000 | 2.38 | 0.142 |
| 16.8 | 0.000 | 0.000 | 0.000 | 0.000 | 0.000 | 0.000 | 0.000 | 0.000 | 0.000 | 0.001 | 0.000 | 0.000 | 40.5 | 3.07 |
| 17.0 | 0.000 | 0.000 | 0.000 | 0.000 | 0.000 | 0.000 | 0.000 | 0.000 | 0.000 | 0.029 | 0.000 | 0.000 | 181 | 13.7 |
| 17.2 | 0.000 | 0.000 | 0.000 | 0.000 | 0.000 | 0.001 | 0.001 | 0.000 | 0.000 | 0.276 | 0.000 | 0.000 | 478 | 36.3 |
| 17.4 | 0.001 | 0.001 | 0.001 | 0.000 | 0.001 | 0.002 | 0.003 | 0.000 | 0.000 | 0.694 | 0.000 | 0.000 | 786 | 59.7 |
| 17.6 | 0.001 | 0.001 | 0.001 | 0.000 | 0.001 | 0.001 | 0.003 | 0.000 | 0.000 | 0.695 | 0.000 | 0.000 | 870 | 66 |
| 17.8 | 0.001 | 0.001 | 0.001 | 0.000 | 0.001 | 0.001 | 0.001 | 0.000 | 0.000 | 0.476 | 0.000 | 0.000 | 748 | 56.8 |
| 18.0 | 0.000 | 0.001 | 0.000 | 0.000 | 0.001 | 0.001 | 0.001 | 0.000 | 0.000 | 0.364 | 0.000 | 0.000 | 628 | 47.7 |
| 18.2 | 0.001 | 0.001 | 0.000 | 0.000 | 0.001 | 0.002 | 0.002 | 0.000 | 0.000 | 0.416 | 0.000 | 0.000 | 596 | 45.3 |
| 18.4 | 0.000 | 0.000 | 0.000 | 0.000 | 0.001 | 0.001 | 0.001 | 0.000 | 0.000 | 0.404 | 0.000 | 0.000 | 587 | 44.6 |
| 18.6 | 0.000 | 0.000 | 0.000 | 0.000 | 0.002 | 0.001 | 0.001 | 0.000 | 0.000 | 0.420 | 0.000 | 0.000 | 523 | 39.7 |
| 18.8 | 0.000 | 0.000 | 0.000 | 0.000 | 0.001 | 0.001 | 0.001 | 0.000 | 0.000 | 0.271 | 0.000 | 0.000 | 359 | 27.3 |
| 19.0 | 0.000 | 0.000 | 0.000 | 0.000 | 0.000 | 0.000 | 0.000 | 0.000 | 0.000 | 0.047 | 0.000 | 0.000 | 163 | 12.4 |
| 19.2 | 0.000 | 0.000 | 0.000 | 0.000 | 0.000 | 0.000 | 0.000 | 0.000 | 0.000 | 0.002 | 0.000 | 0.000 | 44.7 | 3.4 |

The peaks at 1.5 keV are below.

| Phase | Binding energy (eV) | In LAK (eV) | Height (b/eV per atom) | Made of |
| --- | --- | --- | --- | --- |
| F1-1 | 3.4 | none | 1150 | Re d 65%, Mn d 20% |
| F1-1 | 5.2 | none | 557 | Re d 58%, Mn d 13%, Mn s 11% |
| F1-1 | 17.6 | none | 870 | Th p 99% |

## Mn2Re, a competing phase

In r²SCAN, on a 9×9×5 mesh, the Fermi level is at 11.7838 eV. The settings and the last cycles are below, and then, as a sample of VASP's projections, those of the highest filled band of spin up at the first k-point. The atoms are 8 Mn, 4 Re, in that order.

```
ENCUT = 500
ISMEAR = 0
SIGMA = 0.1
ISPIN = 2
METAGGA = R2SCAN
LORBIT = 1
RWIGS = 1.39 1.45

       N       E                     dE             d eps       ncg     rms          rms(c)
DAV:  28    -0.346920971989E+03   -0.13250E-04   -0.16172E-04 13896   0.120E-01    0.187E-02
DAV:  29    -0.346920977009E+03   -0.50208E-05   -0.76208E-05 12672   0.947E-02
   1 F= -.34692098E+03 E0= -.34689527E+03  d E =-.514093E-01  mag=     2.4663

band    93 # energy   11.70512554 # occ.  0.86701765
ion      s     py     pz     px    dxy    dyz    dz2    dxz  x2-y2  fy3x2   fxyz   fyz2    fz3   fxz2   fzx2    fx3    tot
    1  0.000  0.000  0.000  0.000  0.078  0.037  0.000  0.110  0.026  0.000  0.000  0.000  0.000  0.000  0.000  0.000  0.251
    2  0.000  0.001  0.000  0.002  0.013  0.000  0.007  0.000  0.003  0.000  0.000  0.000  0.000  0.002  0.000  0.001  0.030
    3  0.002  0.001  0.000  0.002  0.010  0.000  0.028  0.000  0.004  0.000  0.000  0.000  0.000  0.001  0.000  0.000  0.048
    4  0.000  0.002  0.000  0.000  0.012  0.000  0.007  0.000  0.005  0.000  0.000  0.002  0.000  0.000  0.000  0.001  0.030
    5  0.000  0.000  0.000  0.000  0.078  0.037  0.000  0.110  0.026  0.000  0.000  0.000  0.000  0.000  0.000  0.000  0.251
    6  0.000  0.002  0.000  0.000  0.012  0.000  0.007  0.000  0.005  0.000  0.000  0.002  0.000  0.000  0.000  0.001  0.030
    7  0.002  0.001  0.000  0.002  0.010  0.000  0.028  0.000  0.003  0.000  0.000  0.000  0.000  0.001  0.000  0.000  0.048
    8  0.000  0.001  0.000  0.002  0.013  0.000  0.007  0.000  0.003  0.000  0.000  0.000  0.000  0.002  0.000  0.001  0.030
    9  0.000  0.002  0.000  0.006  0.009  0.008  0.000  0.025  0.003  0.000  0.000  0.000  0.000  0.001  0.000  0.000  0.054
   10  0.000  0.002  0.000  0.006  0.009  0.008  0.000  0.025  0.003  0.000  0.000  0.000  0.000  0.001  0.000  0.000  0.054
   11  0.000  0.002  0.000  0.006  0.009  0.008  0.000  0.025  0.003  0.000  0.000  0.000  0.000  0.001  0.000  0.000  0.054
   12  0.000  0.002  0.000  0.006  0.009  0.008  0.000  0.025  0.003  0.000  0.000  0.000  0.000  0.001  0.000  0.000  0.054
tot    0.005  0.015  0.000  0.031  0.261  0.107  0.085  0.320  0.088  0.000  0.002  0.006  0.000  0.008  0.001  0.005  0.934
```

In LAK, on a 9×9×5 mesh, the Fermi level is at 12.1820 eV. The settings and the last cycles are below, and then, as a sample of VASP's projections, those of the highest filled band of spin up at the first k-point. The atoms are 8 Mn, 4 Re, in that order.

```
ENCUT = 500
ISMEAR = 0
SIGMA = 0.1
ISPIN = 2
METAGGA = LAK
LORBIT = 1
RWIGS = 1.39 1.45

       N       E                     dE             d eps       ncg     rms          rms(c)
DAV:  78     0.182484000915E+03    0.15944E-04   -0.66676E-05 12992   0.946E-02    0.210E-01
DAV:  79     0.182483992841E+03   -0.80740E-05   -0.56713E-05 12064   0.771E-02
   1 F= 0.18248399E+03 E0= 0.18250585E+03  d E =-.437227E-01  mag=    -3.6995

band    89 # energy   11.78716657 # occ.  0.99999999
ion      s     py     pz     px    dxy    dyz    dz2    dxz  x2-y2  fy3x2   fxyz   fyz2    fz3   fxz2   fzx2    fx3    tot
    1  0.000  0.000  0.000  0.000  0.000  0.000  0.034  0.000  0.000  0.000  0.000  0.000  0.000  0.000  0.000  0.000  0.034
    2  0.001  0.004  0.000  0.000  0.000  0.000  0.089  0.000  0.004  0.000  0.000  0.000  0.000  0.000  0.000  0.000  0.098
    3  0.001  0.001  0.000  0.003  0.003  0.000  0.089  0.000  0.001  0.000  0.000  0.000  0.000  0.000  0.000  0.000  0.098
    4  0.001  0.001  0.000  0.003  0.003  0.000  0.089  0.000  0.001  0.000  0.000  0.000  0.000  0.000  0.000  0.000  0.098
    5  0.000  0.000  0.000  0.000  0.000  0.000  0.034  0.000  0.000  0.000  0.000  0.000  0.000  0.000  0.000  0.000  0.034
    6  0.001  0.001  0.000  0.003  0.003  0.000  0.089  0.000  0.001  0.000  0.000  0.000  0.000  0.000  0.000  0.000  0.098
    7  0.001  0.001  0.000  0.003  0.003  0.000  0.089  0.000  0.001  0.000  0.000  0.000  0.000  0.000  0.000  0.000  0.098
    8  0.001  0.004  0.000  0.000  0.000  0.000  0.089  0.000  0.004  0.000  0.000  0.000  0.000  0.000  0.000  0.000  0.098
    9  0.000  0.000  0.005  0.000  0.000  0.000  0.063  0.000  0.000  0.000  0.000  0.000  0.000  0.000  0.000  0.000  0.069
   10  0.000  0.000  0.005  0.000  0.000  0.000  0.063  0.000  0.000  0.000  0.000  0.000  0.000  0.000  0.000  0.000  0.069
   11  0.000  0.000  0.005  0.000  0.000  0.000  0.063  0.000  0.000  0.000  0.000  0.000  0.000  0.000  0.000  0.000  0.069
   12  0.000  0.000  0.005  0.000  0.000  0.000  0.063  0.000  0.000  0.000  0.000  0.000  0.000  0.000  0.000  0.000  0.069
tot    0.007  0.012  0.021  0.012  0.011  0.000  0.854  0.000  0.011  0.001  0.000  0.001  0.000  0.001  0.000  0.000  0.931
```

The filled states of r²SCAN, per eV and atom, summed from VASP's projections with a Gaussian of standard deviation 0.15 eV, and the two spectra in barns per eV and atom, are below. Rows with next to no filled states are left out.

| Binding energy (eV) | Mn s | Mn p | Mn d | Mn f | Re s | Re p | Re d | Re f | At 1.5 keV | At 6 keV |
| --- | --- | --- | --- | --- | --- | --- | --- | --- | --- | --- |
| -0.4 | 0.000 | 0.000 | 0.004 | 0.000 | 0.000 | 0.000 | 0.001 | 0.000 | 34.8 | 0.826 |
| -0.2 | 0.000 | 0.005 | 0.066 | 0.001 | 0.000 | 0.001 | 0.019 | 0.001 | 122 | 2.91 |
| 0.0 | 0.002 | 0.021 | 0.286 | 0.006 | 0.001 | 0.004 | 0.081 | 0.002 | 285 | 6.84 |
| 0.2 | 0.004 | 0.038 | 0.528 | 0.010 | 0.003 | 0.008 | 0.152 | 0.004 | 496 | 12 |
| 0.4 | 0.005 | 0.049 | 0.737 | 0.014 | 0.004 | 0.012 | 0.230 | 0.006 | 713 | 17.4 |
| 0.6 | 0.006 | 0.060 | 0.949 | 0.018 | 0.004 | 0.016 | 0.312 | 0.007 | 882 | 21.6 |
| 0.8 | 0.008 | 0.072 | 1.033 | 0.019 | 0.004 | 0.019 | 0.323 | 0.008 | 940 | 23 |
| 1.0 | 0.009 | 0.078 | 0.952 | 0.018 | 0.003 | 0.020 | 0.283 | 0.008 | 874 | 21.4 |
| 1.2 | 0.009 | 0.084 | 0.745 | 0.014 | 0.003 | 0.020 | 0.217 | 0.006 | 731 | 18.1 |
| 1.4 | 0.010 | 0.084 | 0.520 | 0.010 | 0.002 | 0.024 | 0.149 | 0.005 | 591 | 15 |
| 1.6 | 0.011 | 0.086 | 0.429 | 0.008 | 0.002 | 0.035 | 0.122 | 0.004 | 516 | 13.7 |
| 1.8 | 0.015 | 0.098 | 0.422 | 0.008 | 0.003 | 0.045 | 0.124 | 0.004 | 518 | 14.2 |
| 2.0 | 0.021 | 0.108 | 0.478 | 0.009 | 0.003 | 0.048 | 0.141 | 0.004 | 572 | 15.8 |
| 2.2 | 0.027 | 0.117 | 0.591 | 0.010 | 0.005 | 0.051 | 0.161 | 0.005 | 656 | 17.9 |
| 2.4 | 0.030 | 0.124 | 0.687 | 0.011 | 0.006 | 0.052 | 0.190 | 0.005 | 772 | 20.7 |
| 2.6 | 0.031 | 0.129 | 0.849 | 0.013 | 0.007 | 0.050 | 0.243 | 0.006 | 934 | 24.8 |
| 2.8 | 0.030 | 0.127 | 1.080 | 0.016 | 0.007 | 0.050 | 0.342 | 0.007 | 1120 | 29.8 |
| 3.0 | 0.026 | 0.119 | 1.109 | 0.019 | 0.008 | 0.049 | 0.430 | 0.008 | 1250 | 33.9 |
| 3.2 | 0.024 | 0.100 | 0.913 | 0.018 | 0.007 | 0.044 | 0.456 | 0.007 | 1290 | 35.9 |
| 3.4 | 0.024 | 0.084 | 0.772 | 0.018 | 0.005 | 0.040 | 0.466 | 0.005 | 1270 | 35.9 |
| 3.6 | 0.025 | 0.080 | 0.800 | 0.018 | 0.005 | 0.039 | 0.461 | 0.005 | 1190 | 33.6 |
| 3.8 | 0.025 | 0.068 | 0.742 | 0.014 | 0.005 | 0.035 | 0.374 | 0.004 | 1010 | 28.3 |
| 4.0 | 0.026 | 0.051 | 0.551 | 0.009 | 0.004 | 0.025 | 0.236 | 0.003 | 769 | 21.4 |
| 4.2 | 0.029 | 0.039 | 0.409 | 0.005 | 0.003 | 0.019 | 0.163 | 0.003 | 569 | 16 |
| 4.4 | 0.034 | 0.032 | 0.272 | 0.002 | 0.004 | 0.014 | 0.136 | 0.002 | 459 | 13.4 |
| 4.6 | 0.043 | 0.030 | 0.185 | 0.001 | 0.006 | 0.012 | 0.133 | 0.002 | 437 | 13.4 |
| 4.8 | 0.060 | 0.034 | 0.194 | 0.001 | 0.011 | 0.013 | 0.156 | 0.001 | 493 | 15.7 |
| 5.0 | 0.091 | 0.044 | 0.258 | 0.001 | 0.020 | 0.015 | 0.197 | 0.001 | 597 | 19.4 |
| 5.2 | 0.126 | 0.055 | 0.323 | 0.002 | 0.033 | 0.017 | 0.234 | 0.001 | 693 | 23 |
| 5.4 | 0.130 | 0.056 | 0.317 | 0.002 | 0.050 | 0.016 | 0.232 | 0.001 | 740 | 25.1 |
| 5.6 | 0.149 | 0.061 | 0.301 | 0.002 | 0.067 | 0.017 | 0.237 | 0.001 | 714 | 25 |
| 5.8 | 0.155 | 0.057 | 0.224 | 0.002 | 0.065 | 0.019 | 0.181 | 0.001 | 583 | 21.2 |
| 6.0 | 0.100 | 0.035 | 0.096 | 0.001 | 0.043 | 0.015 | 0.074 | 0.000 | 379 | 14.5 |
| 6.2 | 0.051 | 0.019 | 0.030 | 0.000 | 0.028 | 0.009 | 0.022 | 0.000 | 212 | 8.82 |
| 6.4 | 0.039 | 0.022 | 0.020 | 0.000 | 0.038 | 0.007 | 0.015 | 0.000 | 135 | 6.2 |
| 6.6 | 0.036 | 0.022 | 0.015 | 0.000 | 0.039 | 0.006 | 0.012 | 0.000 | 109 | 5.34 |
| 6.8 | 0.033 | 0.018 | 0.010 | 0.000 | 0.035 | 0.005 | 0.008 | 0.000 | 97.5 | 4.94 |
| 7.0 | 0.036 | 0.019 | 0.008 | 0.000 | 0.039 | 0.005 | 0.007 | 0.000 | 90.8 | 4.72 |
| 7.2 | 0.034 | 0.016 | 0.006 | 0.000 | 0.036 | 0.004 | 0.006 | 0.000 | 84.5 | 4.48 |
| 7.4 | 0.036 | 0.013 | 0.004 | 0.000 | 0.032 | 0.004 | 0.004 | 0.000 | 77.2 | 4.16 |
| 7.6 | 0.037 | 0.012 | 0.003 | 0.000 | 0.030 | 0.004 | 0.003 | 0.000 | 69.6 | 3.8 |
| 7.8 | 0.033 | 0.009 | 0.002 | 0.000 | 0.025 | 0.003 | 0.002 | 0.000 | 61.6 | 3.41 |
| 8.0 | 0.032 | 0.007 | 0.001 | 0.000 | 0.023 | 0.003 | 0.001 | 0.000 | 54.2 | 3.03 |
| 8.2 | 0.028 | 0.005 | 0.001 | 0.000 | 0.020 | 0.002 | 0.001 | 0.000 | 47.7 | 2.7 |
| 8.4 | 0.026 | 0.004 | 0.001 | 0.000 | 0.018 | 0.002 | 0.001 | 0.000 | 43 | 2.46 |
| 8.6 | 0.029 | 0.004 | 0.000 | 0.000 | 0.019 | 0.001 | 0.000 | 0.000 | 38.7 | 2.23 |
| 8.8 | 0.020 | 0.002 | 0.000 | 0.000 | 0.013 | 0.001 | 0.000 | 0.000 | 33 | 1.91 |
| 9.0 | 0.020 | 0.002 | 0.000 | 0.000 | 0.013 | 0.001 | 0.000 | 0.000 | 28 | 1.64 |
| 9.2 | 0.018 | 0.001 | 0.000 | 0.000 | 0.012 | 0.000 | 0.000 | 0.000 | 23.2 | 1.36 |
| 9.4 | 0.012 | 0.000 | 0.000 | 0.000 | 0.008 | 0.000 | 0.000 | 0.000 | 17 | 1 |
| 9.6 | 0.008 | 0.000 | 0.000 | 0.000 | 0.005 | 0.000 | 0.000 | 0.000 | 10.3 | 0.613 |
| 9.8 | 0.002 | 0.000 | 0.000 | 0.000 | 0.001 | 0.000 | 0.000 | 0.000 | 4.77 | 0.284 |
